# A shear to the peak of the stress for F1-1: Li4MgN2O8

Its self-consistent runs, the preliminary ones and those for corrections included. Energies and band edges depend on the cutoff and k-points, and different programs and functionals share no zero. A gap that is reported also takes in k-points off these meshes
| Program | Functional | Cutoff (eV) | Cell | Å³/atom | k-points | Energy (eV) | Band edges on its mesh (eV) | Pressure (GPa) | Largest force (eV/Å) |
| --- | --- | --- | --- | --- | --- | --- | --- | --- | --- |
| Our DFT code | r2scan+rvv10 | 500 | Li16Mg4N8O32 | 9.443 | 10 | −32249.36078 | 4.0960 6.0241 | 0.002 | 0.0022 |
| Our DFT code | r2scan+rvv10 | 500 | Li16Mg4N8O32 | 9.443 | 37 | −32249.36066 | 4.0960 6.0235 | 0.002 | 0.0023 |
| Our DFT code | r2scan+rvv10 | 500 | Li16Mg4N8O32 | 9.443 | 16 | −32249.34527 | 4.0976 6.0388 | −0.004 | 0.0008 |
| Our DFT code | r2scan+rvv10 | 500 | Li16Mg4N8O32 | 9.538 | 16 | −32249.33047 | 4.0015 5.9321 | −0.562 | 0.0016 |
| Our DFT code | r2scan+rvv10 | 500 | Li16Mg4N8O32 | 9.538 | 16 | −32249.32600 | 3.9655 5.9708 | −0.545 | 0.0024 |
| Our DFT code | r2scan+rvv10 | 500 | Li16Mg4N8O32 | 9.538 | 16 | −32249.32786 | 3.9743 5.9756 | −0.480 | 0.0023 |
| Our DFT code | r2scan+rvv10 | 500 | Li16Mg4N8O32 | 9.443 | 16 | −32249.33798 | 4.0965 6.0373 | 0.012 | 0.0013 |
| Our DFT code | r2scan+rvv10 | 500 | Li16Mg4N8O32 | 9.443 | 16 | −32249.34248 | 4.0978 6.0374 | −0.003 | 0.0014 |
| Our DFT code | r2scan+rvv10 | 500 | Li16Mg4N8O32 | 9.441 | 16 | −32249.34553 | 4.1033 6.0361 | −0.000 | 0.0023 |
| Our DFT code | r2scan+rvv10 | 500 | Li16Mg4N8O32 | 9.433 | 16 | −32249.11574 | 4.1213 6.0840 | 0.134 | 0.0019 |
| Our DFT code | r2scan+rvv10 | 500 | Li16Mg4N8O32 | 9.460 | 16 | −32249.11643 | 4.0841 6.0670 | −0.006 | 0.0018 |
| Our DFT code | r2scan+rvv10 | 500 | Li16Mg4N8O32 | 9.485 | 16 | −32248.39789 | 4.0578 6.1291 | 0.293 | 0.0015 |
| Our DFT code | r2scan+rvv10 | 500 | Li16Mg4N8O32 | 9.540 | 16 | −32248.40030 | 3.9802 6.0928 | 0.013 | 0.0015 |
| Our DFT code | r2scan+rvv10 | 500 | Li16Mg4N8O32 | 9.621 | 16 | −32249.24953 | 3.8828 5.9015 | −0.964 | 0.0036 |
| Our DFT code | r2scan+rvv10 | 500 | Li16Mg4N8O32 | 9.449 | 16 | −32249.28621 | 4.0977 6.0420 | −0.027 | 0.0048 |
| Our DFT code | r2scan+rvv10 | 500 | Li16Mg4N8O32 | 9.443 | 16 | −32249.28695 | 4.1024 6.0483 | 0.004 | 0.0041 |
| Our DFT code | r2scan+rvv10 | 500 | Li16Mg4N8O32 | 9.444 | 16 | −32249.28702 | 4.1020 6.0479 | 0.002 | 0.0056 |
| Our DFT code | r2scan+rvv10 | 500 | Li16Mg4N8O32 | 9.500 | 16 | −32248.81402 | 4.0312 6.0778 | −0.039 | 0.0021 |
| Our DFT code | r2scan+rvv10 | 500 | Li16Mg4N8O32 | 9.492 | 16 | −32248.81428 | 4.0417 6.0825 | −0.003 | 0.0009 |
| Our DFT code | r2scan+rvv10 | 500 | Li16Mg4N8O32 | 9.581 | 16 | −32247.88968 | 3.9413 6.1087 | 0.163 | 0.0047 |
| Our DFT code | r2scan+rvv10 | 500 | Li16Mg4N8O32 | 9.613 | 16 | −32247.88962 | 3.8963 6.0879 | 0.012 | 0.0031 |
| Our DFT code | r2scan+rvv10 | 500 | Li16Mg4N8O32 | 9.576 | 16 | −32248.15524 | 3.9362 6.0904 | −0.010 | 0.0030 |
| Our DFT code | r2scan+rvv10 | 500 | Li16Mg4N8O32 | 9.649 | 16 | −32249.16240 | 3.8410 5.9058 | −1.044 | 0.0023 |
| Our DFT code | r2scan+rvv10 | 500 | Li16Mg4N8O32 | 9.445 | 16 | −32249.20454 | 4.1062 6.0584 | 0.026 | 0.0075 |
| Our DFT code | r2scan+rvv10 | 500 | Li16Mg4N8O32 | 9.452 | 16 | −32249.20635 | 4.0908 6.0589 | 0.003 | 0.0080 |
